# Thermal expansion and heat capacity: Cr2Se2O7, polymorph S5

The nominal charges in Cr2Se2O7 are Cr +3, Se +4 and O -2.

Thermal expansion and heat capacity of polymorph S5, from harmonic phonons in the learned potential
| At 300 K | Value | Error bar | The bar covers |
| --- | --- | --- | --- |
| Volume expansion, first order (10⁻⁶/K) | 32.1 | ±1.0 | supercell, mesh and strain; the two theories |
| Volume expansion, quasi-harmonic over volume (10⁻⁶/K) | 31.1 | ±1.1 | the two theories; the fit's range |
| Grüneisen parameter, αBV/Cv | 0.64 | ±0.02 | supercell, mesh and strain; the two theories |
| Cp (J/(K mol of atoms)) | 18.05 | ±0.01 | supercell, mesh and strain; the expansion's bar |
| Vibrational entropy (J/(K mol of atoms)) | 17.72 | ±0.01 | supercell, mesh and strain |
| Static bulk modulus (GPa) | 47.8 | ±0.1 | supercell, mesh and strain |
| Bulk modulus, quasi-harmonic over volume (GPa) | 44.7 | ±0.7 | the fit's range |
| Cp (J/(g K)) | 0.531 | ±0.001 | supercell, mesh and strain; the expansion's bar |
| Debye temperature of the hot limit, from the mean square frequency (K) | 866 | not calculated | nothing |

Linear expansion of S5 at 300 K, to first order (10⁻⁶/K)
| Run | Along a | Along b | Along c | Least principal value | Middle | Greatest |
| --- | --- | --- | --- | --- | --- | --- |
| Main | 7.3 | 6.9 | 17.6 | 5.4 | 6.9 | 19.9 |
| Repeated with other settings | 7.3 | 6.8 | 17.7 | 5.3 | 6.8 | 20.1 |

Against temperature
| T (K) | Volume expansion, first order (10⁻⁶/K) | Volume expansion, quasi-harmonic over volume (10⁻⁶/K) | Cp, first order (J/(g K)) | Bulk modulus, quasi-harmonic over volume (GPa) |
| --- | --- | --- | --- | --- |
| 100 | 18.0 | 17.8 | 0.200 | 46.3 |
| 200 | 27.5 | 26.8 | 0.405 | 45.5 |
| 300 | 32.1 | 31.1 | 0.531 | 44.7 |
| 400 | 34.5 | 33.1 | 0.604 | 43.9 |
| 600 | 36.5 | 34.2 | 0.674 | 42.6 |
| 900 | 37.6 | 33.2 | 0.715 | 41.1 |

Sources of the error bar on the first-order volume expansion of S5, added in quadrature
| Source | Arithmetic | Change (10⁻⁶/K) |
| --- | --- | --- |
| supercell, mesh and strain | 32.11 − 32.11 | 0.00 |
| the two theories | 31.11 − 32.11 | −1.00 |

Limits and warnings
No bar covers anharmonicity beyond the quasi-harmonic level or the functional's error.
The potential has no spins, so magnetic order, its heat capacity and its coupling to the lattice are left out.
No separate long-range electric term is added to the phonons, so the splitting of longitudinal from transverse optical modes is missing at Γ and rough near it.
Values above room temperature assume that the phase survives.

Wall time and hardware
The relaxation and the phonons at rest, under strain and at each volume, with their tests, in the learned potential, for S5 (22 atoms in the cell): 70 s on one H100 and 20 CPU cores, both shared with up to five other calculations.
